# Phonons of LaZnPbBr7 in DFT: La2CeZn3Pb3Br21

Calculated with VASP (r²SCAN+rVV10) and phonopy.

## The displacements

| Run | Atom | Displacement (Å) | Energy above the undisplaced cell (meV) | Restoring force over displacement (eV/Å²) | Electronic steps |
| --- | --- | --- | --- | --- | --- |
| 1 | Zn 1 | 0.0039 −0.0135 −0.0143 | 1.31 | 6.899 | 21 |
| 2 | Zn 1 | −0.0039 −0.0135 0.0143 | 0.86 | 5.716 | 16 |
| 3 | Zn 1 | −0.0192 0.0055 −0.0000 | 1.48 | 6.431 | 19 |
| 4 | Zn 3 | 0.0039 −0.0135 −0.0143 | 1.34 | 5.383 | 30 |
| 5 | Zn 3 | −0.0039 −0.0135 0.0143 | 1.45 | 7.004 | 40 |
| 6 | Zn 3 | −0.0192 0.0055 −0.0000 | 1.51 | 7.071 | 16 |
| 7 | Br 5 | 0.0039 −0.0135 −0.0143 | 0.82 | 6.001 | 36 |
| 8 | Br 5 | −0.0039 −0.0135 0.0143 | 0.43 | 3.195 | 24 |
| 9 | Br 5 | −0.0192 0.0055 −0.0000 | 0.57 | 3.220 | 34 |
| 10 | Br 7 | 0.0039 −0.0135 −0.0143 | 1.13 | 3.093 | 26 |
| 11 | Br 7 | −0.0039 −0.0135 0.0143 | 1.52 | 6.056 | 16 |
| 12 | Br 7 | −0.0192 0.0055 −0.0000 | 0.78 | 3.807 | 15 |
| 13 | Br 9 | 0.0039 −0.0135 −0.0143 | 0.78 | 4.059 | 18 |
| 14 | Br 9 | −0.0039 −0.0135 0.0143 | 0.29 | 1.503 | 15 |
| 15 | Br 9 | −0.0192 0.0055 −0.0000 | 0.60 | 4.551 | 51 |
| 16 | Br 11 | 0.0039 −0.0135 −0.0143 | 0.51 | 3.202 | 16 |
| 17 | Br 11 | −0.0039 −0.0135 0.0143 | 1.61 | 5.750 | 29 |
| 18 | Br 11 | −0.0192 0.0055 −0.0000 | 0.50 | 3.597 | 19 |
| 19 | Br 13 | 0.0039 −0.0135 −0.0143 | 0.68 | 1.532 | 15 |
| 20 | Br 13 | −0.0039 −0.0135 0.0143 | 0.89 | 4.053 | 15 |
| 21 | Br 13 | −0.0192 0.0055 −0.0000 | 0.46 | 4.895 | 42 |
| 22 | Br 15 | 0.0039 −0.0135 −0.0143 | 0.57 | 4.373 | 23 |
| 23 | Br 15 | −0.0039 −0.0135 0.0143 | 0.30 | 1.997 | 23 |
| 24 | Br 15 | −0.0192 0.0055 −0.0000 | 1.85 | 4.533 | 15 |
| 25 | Br 17 | 0.0039 −0.0135 −0.0143 | 1.14 | 4.583 | 24 |
| 26 | Br 17 | −0.0039 −0.0135 0.0143 | 0.64 | 2.002 | 17 |
| 27 | Br 17 | −0.0192 0.0055 −0.0000 | −0.14 | 2.221 | 22 |
| 28 | Br 19 | 0.0039 −0.0135 −0.0143 | −0.52 | 1.668 | 18 |
| 29 | Br 19 | −0.0039 −0.0135 0.0143 | 1.17 | 5.889 | 32 |
| 30 | Br 19 | −0.0192 0.0055 −0.0000 | 0.96 | 1.659 | 15 |
| 31 | Br 21 | 0.0039 −0.0135 −0.0143 | 1.07 | 3.880 | 40 |
| 32 | Br 21 | −0.0039 −0.0135 0.0143 | 0.15 | 2.504 | 20 |
| 33 | Br 21 | −0.0192 0.0055 −0.0000 | −0.39 | 7.086 | 40 |
| 34 | Br 23 | 0.0039 −0.0135 −0.0143 | 1.07 | 2.482 | 21 |
| 35 | Br 23 | −0.0039 −0.0135 0.0143 | 0.77 | 3.903 | 22 |
| 36 | Br 23 | −0.0192 0.0055 −0.0000 | −0.96 | 4.416 | 40 |
| 37 | Br 25 | 0.0039 −0.0135 −0.0143 | 1.25 | 5.941 | 17 |
| 38 | Br 25 | −0.0039 −0.0135 0.0143 | 1.12 | 1.745 | 21 |
| 39 | Br 25 | −0.0192 0.0055 −0.0000 | 0.67 | 2.291 | 40 |
| 40 | Br 27 | 0.0039 −0.0135 −0.0143 | 1.31 | 6.054 | 24 |
| 41 | Br 27 | −0.0039 −0.0135 0.0143 | −0.15 | 3.124 | 40 |
| 42 | Br 27 | −0.0192 0.0055 −0.0000 | 1.31 | 5.581 | 16 |
| 43 | Br 29 | 0.0039 −0.0135 −0.0143 | −0.13 | 1.975 | 19 |
| 44 | Br 29 | −0.0039 −0.0135 0.0143 | 1.34 | 4.391 | 18 |
| 45 | Br 29 | −0.0192 0.0055 −0.0000 | 1.98 | 3.718 | 28 |
| 46 | Br 31 | 0.0039 −0.0135 −0.0143 | 0.46 | 2.114 | 23 |
| 47 | Br 31 | −0.0039 −0.0135 0.0143 | 0.64 | 4.665 | 21 |
| 48 | Br 31 | −0.0192 0.0055 −0.0000 | 0.06 | 2.279 | 29 |
| 49 | La 33 | 0.0039 −0.0135 −0.0143 | 1.40 | 6.814 | 18 |
| 50 | La 33 | −0.0039 −0.0135 0.0143 | 1.34 | 7.089 | 45 |
| 51 | La 33 | −0.0192 0.0055 −0.0000 | 1.25 | 5.773 | 21 |
| 52 | La 35 | 0.0039 −0.0135 −0.0143 | 1.54 | 7.062 | 25 |
| 53 | La 35 | −0.0039 −0.0135 0.0143 | 1.26 | 6.860 | 21 |
| 54 | La 35 | −0.0192 0.0055 −0.0000 | 1.28 | 5.733 | 19 |
| 55 | Pb 37 | 0.0039 −0.0135 −0.0143 | 0.31 | 3.139 | 27 |
| 56 | Pb 37 | −0.0039 −0.0135 0.0143 | 0.61 | 3.422 | 19 |
| 57 | Pb 37 | −0.0192 0.0055 −0.0000 | 1.88 | 3.698 | 16 |
| 58 | Pb 39 | 0.0039 −0.0135 −0.0143 | 1.18 | 3.571 | 17 |
| 59 | Pb 39 | −0.0039 −0.0135 0.0143 | 0.77 | 3.154 | 19 |
| 60 | Pb 39 | −0.0192 0.0055 −0.0000 | 1.52 | 3.886 | 25 |
| 61 | Zn 1 | −0.0039 0.0135 0.0143 | 1.59 | 7.166 | 18 |
| 62 | Zn 1 | 0.0039 0.0135 −0.0143 | 1.21 | 5.032 | 27 |
| 63 | Zn 1 | 0.0192 −0.0055 0.0000 | 0.99 | 5.740 | 29 |
| 64 | Zn 3 | −0.0039 0.0135 0.0143 | 0.98 | 5.692 | 28 |
| 65 | Zn 3 | 0.0039 0.0135 −0.0143 | 1.19 | 6.786 | 40 |
| 66 | Zn 3 | 0.0192 −0.0055 0.0000 | 1.19 | 5.937 | 28 |
| 67 | Br 5 | −0.0039 0.0135 0.0143 | 1.56 | 5.734 | 19 |
| 68 | Br 5 | 0.0039 0.0135 −0.0143 | 0.90 | 3.251 | 31 |
| 69 | Br 5 | 0.0192 −0.0055 0.0000 | 0.76 | 3.313 | 16 |
| 70 | Br 7 | −0.0039 0.0135 0.0143 | 0.17 | 3.144 | 23 |
| 71 | Br 7 | 0.0039 0.0135 −0.0143 | 0.95 | 6.108 | 19 |
| 72 | Br 7 | 0.0192 −0.0055 0.0000 | 0.75 | 3.533 | 17 |
| 73 | Br 9 | −0.0039 0.0135 0.0143 | 0.84 | 4.022 | 17 |
| 74 | Br 9 | 0.0039 0.0135 −0.0143 | 0.39 | 1.552 | 16 |
| 75 | Br 9 | 0.0192 −0.0055 0.0000 | 1.12 | 4.323 | 40 |
| 76 | Br 11 | −0.0039 0.0135 0.0143 | 0.82 | 3.202 | 21 |
| 77 | Br 11 | 0.0039 0.0135 −0.0143 | 0.79 | 6.012 | 16 |
| 78 | Br 11 | 0.0192 −0.0055 0.0000 | 1.02 | 3.618 | 16 |
| 79 | Br 13 | −0.0039 0.0135 0.0143 | −0.03 | 1.481 | 18 |
| 80 | Br 13 | 0.0039 0.0135 −0.0143 | 0.78 | 4.080 | 22 |
| 81 | Br 13 | 0.0192 −0.0055 0.0000 | 1.34 | 4.443 | 40 |
| 82 | Br 15 | −0.0039 0.0135 0.0143 | 1.12 | 4.356 | 17 |
| 83 | Br 15 | 0.0039 0.0135 −0.0143 | 0.55 | 2.021 | 14 |
| 84 | Br 15 | 0.0192 −0.0055 0.0000 | 0.05 | 4.798 | 29 |
| 85 | Br 17 | −0.0039 0.0135 0.0143 | 0.75 | 4.671 | 20 |
| 86 | Br 17 | 0.0039 0.0135 −0.0143 | 0.23 | 2.092 | 37 |
| 87 | Br 17 | 0.0192 −0.0055 0.0000 | 1.10 | 2.430 | 20 |
| 88 | Br 19 | −0.0039 0.0135 0.0143 | 1.23 | 1.721 | 17 |
| 89 | Br 19 | 0.0039 0.0135 −0.0143 | 1.23 | 5.948 | 21 |
| 90 | Br 19 | 0.0192 −0.0055 0.0000 | −0.27 | 1.628 | 19 |
| 91 | Br 21 | −0.0039 0.0135 0.0143 | 0.44 | 3.933 | 67 |
| 92 | Br 21 | 0.0039 0.0135 −0.0143 | 0.89 | 2.414 | 42 |
| 93 | Br 21 | 0.0192 −0.0055 0.0000 | 3.21 | 6.816 | 42 |
| 94 | Br 23 | −0.0039 0.0135 0.0143 | −0.03 | 2.511 | 15 |
| 95 | Br 23 | 0.0039 0.0135 −0.0143 | 0.82 | 3.887 | 15 |
| 96 | Br 23 | 0.0192 −0.0055 0.0000 | 2.77 | 4.457 | 20 |
| 97 | Br 25 | −0.0039 0.0135 0.0143 | 1.15 | 5.877 | 15 |
| 98 | Br 25 | 0.0039 0.0135 −0.0143 | −0.39 | 1.669 | 37 |
| 99 | Br 25 | 0.0192 −0.0055 0.0000 | 0.28 | 2.270 | 40 |
| 100 | Br 27 | −0.0039 0.0135 0.0143 | 1.13 | 6.018 | 16 |
| 101 | Br 27 | 0.0039 0.0135 −0.0143 | 1.48 | 3.104 | 40 |
| 102 | Br 27 | 0.0192 −0.0055 0.0000 | 0.94 | 5.531 | 19 |
| 103 | Br 29 | −0.0039 0.0135 0.0143 | 0.99 | 1.940 | 23 |
| 104 | Br 29 | 0.0039 0.0135 −0.0143 | 0.45 | 4.408 | 26 |
| 105 | Br 29 | 0.0192 −0.0055 0.0000 | −0.43 | 3.823 | 20 |
| 106 | Br 31 | −0.0039 0.0135 0.0143 | 0.41 | 2.041 | 14 |
| 107 | Br 31 | 0.0039 0.0135 −0.0143 | 1.18 | 4.577 | 20 |
| 108 | Br 31 | 0.0192 −0.0055 0.0000 | 0.93 | 2.493 | 16 |
| 109 | La 33 | −0.0039 0.0135 0.0143 | 1.34 | 6.799 | 24 |
| 110 | La 33 | 0.0039 0.0135 −0.0143 | 1.54 | 7.090 | 20 |
| 111 | La 33 | 0.0192 −0.0055 0.0000 | 1.09 | 5.816 | 21 |
| 112 | La 35 | −0.0039 0.0135 0.0143 | 1.32 | 7.060 | 25 |
| 113 | La 35 | 0.0039 0.0135 −0.0143 | 1.50 | 6.869 | 18 |
| 114 | La 35 | 0.0192 −0.0055 0.0000 | 1.05 | 5.743 | 24 |
| 115 | Pb 37 | −0.0039 0.0135 0.0143 | 0.98 | 3.106 | 16 |
| 116 | Pb 37 | 0.0039 0.0135 −0.0143 | 0.83 | 3.595 | 17 |
| 117 | Pb 37 | 0.0192 −0.0055 0.0000 | −0.42 | 3.358 | 20 |
| 118 | Pb 39 | −0.0039 0.0135 0.0143 | 0.27 | 3.423 | 17 |
| 119 | Pb 39 | 0.0039 0.0135 −0.0143 | 0.53 | 3.153 | 35 |
| 120 | Pb 39 | 0.0192 −0.0055 0.0000 | −0.04 | 3.628 | 22 |

## The run that the report quotes

```
DAV:  30    -0.799573317401E+03   -0.29529E-04   -0.31404E-05   544   0.369E-02    0.208E-01
DAV:  31    -0.799573358848E+03   -0.41447E-04   -0.16983E-05   552   0.422E-02    0.167E-01
DAV:  32    -0.799573381866E+03   -0.23018E-04   -0.28922E-05   528   0.889E-02    0.117E-01
DAV:  33    -0.799573386679E+03   -0.48128E-05   -0.15924E-05   480   0.483E-02    0.690E-02
DAV:  34    -0.799573387388E+03   -0.70854E-06   -0.65769E-05   752   0.346E-02    0.419E-02
DAV:  35    -0.799573377120E+03    0.10268E-04   -0.13979E-05   576   0.378E-02    0.300E-02
DAV:  36    -0.799573377414E+03   -0.29385E-06   -0.66209E-06   432   0.191E-02
   1 F= -.79957338E+03 E0= -.79957338E+03  d E =-.202774E-32
```

```
  FREE ENERGIE OF THE ION-ELECTRON SYSTEM (eV)
  ---------------------------------------------------
  free  energy   TOTEN  =      -799.57337741 eV

  energy  without entropy=     -799.57337741  energy(sigma->0) =     -799.57337741
 POSITION                                       TOTAL-FORCE (eV/Angst)
 -----------------------------------------------------------------------------------
     -3.46232     -6.30785      4.63132         0.002217     -0.012553      0.004699
     -1.46096     -6.30785     -2.68417        -0.023547     -0.106669     -0.030756
     -2.46164     -7.52775      0.97357         0.000873      0.009291      0.003061
     -2.46164     -0.60995      0.97357         0.001426      0.012156      0.007312
     -0.82501     -4.18341     -1.91004         0.004991      0.117307      0.039195
     -0.82891    -11.08773     -1.89579        -0.008527     -0.016730     -0.006419
     -3.22771     -0.48403     -1.32773         0.000968      0.026323      0.005302
     -3.22771     -7.40183     -1.32773        -0.002024      0.023888      0.006937
     -3.70129     -3.04025     -4.16018        -0.012727     -0.001987     -0.004216
     -5.70265     -3.04025      3.15532        -0.012647     -0.003615     -0.004467
     -1.82959     -9.66568      1.76196        -0.007775      0.002694     -0.021463
     -1.82959     -2.74788      1.76196        -0.007852      0.001464     -0.024321
     -4.70197     -3.87756     -0.50243        -0.017324      0.014761      0.004923
     -4.70197    -10.79536     -0.50243        -0.017783      0.014408      0.004454
     -7.12059     -2.95431     -5.20666         0.044742     -0.016292      0.005399
     -9.12194     -2.95431      2.10883         0.044316     -0.016603      0.004600
    -10.06105     -6.08977      0.61387        -0.026402      0.014582     -0.006519
    -10.06105      0.82803      0.61387        -0.027903      0.014305     -0.009143
     -7.76593     -6.22418      3.65533         0.023465     -0.033453     -0.023328
     -5.76457     -6.22418     -3.66017         0.022605     -0.032903     -0.023556
     -1.55523     -7.70261      5.08045        -0.090690     -0.014285     -0.002208
      0.44612     -7.70261     -2.23504        -0.077968     -0.024192     -0.002747
      1.44680     -6.13300     -5.89279        -0.083499      0.024191     -0.003054
     -0.55456     -6.13300      1.42271        -0.083365      0.027475     -0.004672
     -6.76525     -7.61143     -0.00242         0.019432      0.029786     -0.019732
     -6.76525     -0.69362     -0.00242         0.018781      0.029004     -0.020966
     -4.22839     -6.43378      2.33002        -0.005134     -0.024074      0.028750
     -2.22703     -6.43378     -4.98548        -0.008063     -0.028933      0.020419
     -8.12126     -3.96349     -1.54891         0.062934     -0.003166     -0.017714
    -10.12262     -3.96349      5.76658         0.063566     -0.004215     -0.017644
     -9.06038     -0.82803     -3.04387        -0.021369     -0.007950      0.003466
     -9.06038     -7.74583     -3.04387        -0.021882     -0.008168      0.003328
     -5.97668     -2.05264     -2.53126         0.005170     -0.001794      0.006286
     -5.97668     -8.97044     -2.53126         0.006208     -0.001715      0.006428
     -4.97601     -4.86516     -6.18901         0.009286     -0.001289      0.010349
     -6.97736     -4.86516      1.12648         0.007491     -0.000737      0.010364
    -10.54667     -1.82087     -0.73273         0.067904     -0.027945      0.008282
    -10.54667     -8.73867     -0.73273         0.056036     -0.014786      0.007760
    -11.54735     -5.09693      2.92501         0.049157      0.020068      0.024256
     -9.54599     -5.09693     -4.39048         0.044910      0.022349      0.027355
 -----------------------------------------------------------------------------------
    total drift:                               -0.027120     -0.002794     -0.002031
```

## Frequencies at the wave vectors that the supercell holds, in THz

(0.500, 0.500, 0.000): 0.67 0.72 0.88 0.94 1.08 1.15 1.17 1.30 1.42 1.43 1.45 1.49 1.55 1.58 1.61 1.72 1.76 1.80 1.88 1.91 1.99 2.02 2.15 2.17 2.26 2.29 2.33 2.41 2.46 2.60 2.75 2.77 2.90 2.91 3.09 3.14 3.41 3.50 3.60 3.65 3.72 3.76 3.97 4.00 4.20 4.25 4.36 4.39 4.67 4.69 4.90 4.93 5.04 5.08 5.69 5.72 6.50 6.52 7.14 7.16
